# More states and competing phases in DFT: V2CrGeF20

DFT here is VASP in r²SCAN+rVV10.

S495, as DFT relaxed it:
P-1; a 5.338, b 6.816, c 8.938, α 73.4, β 89.1, γ 78.3
V 2i 0.413 0.343 0.296
Cr 1a 0.000 0.000 0.000
Ge 1b 0.000 0.000 0.500
F 2i 0.598 0.524 0.249
F 2i 0.440 0.276 0.123
F 2i 0.123 0.506 0.251
F 2i 0.056 0.773 0.445
F 2i 0.730 0.115 0.351
F 2i 0.772 0.896 0.646
F 2i 0.798 0.894 0.138
F 2i 0.744 0.107 0.867
F 2i 0.946 0.225 0.060
F 2i 0.419 0.307 0.494
V has 6 F at 1.69–2.01 Å; Cr has 6 F at 1.72–1.73 Å; Ge has 6 F at 1.72–1.86 Å.

The relaxation of S495 on the coarser k-mesh, printed by the script:
step   energy/eV  volume/Å³  force/(eV/Å)  pressure/GPa  cycles
   1  -181.13307    312.417        0.5968         1.036      10
   2  -181.14236    306.208        0.5838         1.352      15
   3  -181.17394    304.627        0.0498         0.058      12
   4  -181.16595    308.002        0.1732        -0.511      13
   5  -181.17821    306.282        0.0514        -0.082      14
   6  -181.17885    304.941        0.0355         0.038      12

VASP's OSZICAR for S495, on the final 5×4×3 k-mesh:
       N       E                     dE             d eps       ncg     rms          rms(c)
DAV:   1    -0.181902628346E+03   -0.18190E+03   -0.41910E+00 13920   0.315E+01    0.766E+00
DAV:   2    -0.182771955732E+03   -0.86933E+00   -0.32137E+00 13472   0.487E+01    0.104E+01
DAV:   3    -0.181260217889E+03    0.15117E+01   -0.98073E-01 13976   0.285E+01    0.302E+00
DAV:   4    -0.181183939964E+03    0.76278E-01   -0.20961E-01 15168   0.619E+00    0.125E+00
DAV:   5    -0.181191481694E+03   -0.75417E-02   -0.10436E-01 14904   0.424E+00    0.113E+00
DAV:   6    -0.181185641220E+03    0.58405E-02   -0.17501E-02 15504   0.190E+00    0.755E-01
DAV:   7    -0.181179890416E+03    0.57508E-02   -0.93447E-03 13912   0.199E+00    0.162E-01
DAV:   8    -0.181180236231E+03   -0.34581E-03   -0.50751E-03 15176   0.464E-01    0.187E-01
DAV:   9    -0.181180003455E+03    0.23278E-03   -0.31138E-04 14224   0.240E-01    0.116E-01
DAV:  10    -0.181179928124E+03    0.75331E-04   -0.27719E-04 14160   0.180E-01    0.433E-02
DAV:  11    -0.181179925475E+03    0.26494E-05   -0.50943E-05  9856   0.696E-02
   1 F= -.18117993E+03 E0= -.18117993E+03  d E =-.162744E-14

S493, as DFT relaxed it:
P1; a 5.219, b 10.424, c 12.872, α 104.0, β 96.7, γ 93.4
V 0.154 0.213 0.283
V 0.918 0.329 0.830
V 0.465 0.011 0.982
V 0.331 0.043 0.516
Cr 0.048 0.695 0.175
Cr 0.893 0.837 0.797
Ge 0.819 0.449 0.531
Ge 0.484 0.507 0.012
F 0.462 0.916 0.075
F 0.160 0.477 0.926
F 0.641 0.437 0.888
F 0.202 0.093 0.017
F 0.697 0.127 0.057
F 0.443 0.351 0.033
F 0.706 0.298 0.545
F 0.209 0.191 0.563
F 0.654 0.025 0.532
F 0.304 0.339 0.393
F 0.792 0.460 0.401
F 0.296 0.003 0.637
F 0.910 0.276 0.946
F 0.012 0.307 0.207
F 0.183 0.254 0.791
F 0.921 0.189 0.365
F 0.914 0.438 0.748
F 0.052 0.054 0.205
F 0.693 0.214 0.747
F 0.452 0.198 0.236
F 0.802 0.538 0.098
F 0.475 0.062 0.864
F 0.731 0.899 0.928
F 0.329 0.578 0.133
F 0.522 0.660 0.984
F 0.224 0.864 0.889
F 0.611 0.760 0.385
F 0.610 0.733 0.487
F 0.138 0.480 0.582
F 0.127 0.909 0.446
F 0.360 0.088 0.392
F 0.649 0.565 0.603
F 0.869 0.691 0.831
F 0.047 0.718 0.050
F 0.046 0.783 0.686
F 0.796 0.785 0.210
F 0.949 0.003 0.805
F 0.057 0.614 0.274
F 0.597 0.820 0.720
F 0.276 0.821 0.239
V has 5 or 6 F at 1.68–2.00 Å, not counting any longer bonds; Cr has 6 F at 1.68–2.00 Å; Ge has 4 or 6 F at 1.70–1.88 Å.

The relaxation of S493 on the coarser k-mesh, printed by the script:
step   energy/eV  volume/Å³  force/(eV/Å)  pressure/GPa  cycles
   1   -360.3371    698.508        0.7532         1.079       5
   2  -360.36204    684.629        0.7688         1.333      17
   3  -360.43443    667.089        0.3157         0.785      17
   4  -360.42186     677.46        0.3268        -0.586      15
   5  -360.44456    679.597        0.1571        -0.362      15
   6  -360.45324    673.762        0.0895        -0.101      13
   7  -360.45448    669.836        0.0838         0.117      14
   8  -360.45672    672.245        0.0425         0.033      15
   9  -360.45662    672.245        0.0407        -0.023       5
  10  -360.44709    658.888        0.0683         0.228      13
  11  -360.45104    669.781        0.1051         0.035      23
  12  -360.45937    672.215        0.0252        -0.015      16

VASP's OSZICAR for S493, on the final 5×3×2 k-mesh:
       N       E                     dE             d eps       ncg     rms          rms(c)
DAV:   1     0.112405981683E+05    0.11241E+05   -0.16847E+05 20820   0.296E+03
DAV:   2     0.267559380384E+04   -0.85650E+04   -0.80287E+04 18290   0.153E+03
DAV:   3     0.651501149925E+02   -0.26104E+04   -0.24200E+04 28350   0.661E+02
DAV:   4    -0.531613014738E+03   -0.59676E+03   -0.56813E+03 31330   0.378E+02
DAV:   5    -0.603866313865E+03   -0.72253E+02   -0.70165E+02 31990   0.152E+02
DAV:   6    -0.613758257406E+03   -0.98919E+01   -0.97092E+01 32000   0.461E+01    0.903E+01
DAV:   7    -0.373776068608E+03    0.23998E+03   -0.16390E+02 29300   0.101E+02    0.527E+01
DAV:   8    -0.359136086782E+03    0.14640E+02   -0.61244E+01 31280   0.689E+01    0.391E+01
DAV:   9    -0.360006247375E+03   -0.87016E+00   -0.10179E+01 30960   0.269E+01    0.336E+01
DAV:  10    -0.361187781265E+03   -0.11815E+01   -0.44664E+00 31650   0.236E+01    0.170E+01
DAV:  11    -0.360723032238E+03    0.46475E+00   -0.38706E+00 30240   0.303E+01    0.593E+00
DAV:  12    -0.360482665252E+03    0.24037E+00   -0.58889E-01 31170   0.116E+01    0.225E+00
DAV:  13    -0.360458379275E+03    0.24286E-01   -0.18679E-01 31990   0.472E+00    0.162E+00
DAV:  14    -0.360461432284E+03   -0.30530E-02   -0.37051E-02 30680   0.147E+00    0.923E-01
DAV:  15    -0.360460446071E+03    0.98621E-03   -0.12368E-02 30640   0.113E+00    0.480E-01
DAV:  16    -0.360460132448E+03    0.31362E-03   -0.64395E-03 30870   0.830E-01    0.202E-01
DAV:  17    -0.360459834690E+03    0.29776E-03   -0.22762E-03 31300   0.570E-01    0.107E-01
DAV:  18    -0.360459696045E+03    0.13865E-03   -0.71951E-04 31500   0.239E-01    0.774E-02
DAV:  19    -0.360459612858E+03    0.83186E-04   -0.16423E-04 26930   0.128E-01    0.529E-02
DAV:  20    -0.360459438446E+03    0.17441E-03   -0.10828E-04 19170   0.183E-01    0.395E-02
DAV:  21    -0.360459421090E+03    0.17356E-04   -0.33847E-04 26060   0.102E-01    0.252E-02
DAV:  22    -0.360459397090E+03    0.24000E-04   -0.31556E-05 14580   0.691E-02    0.184E-02
DAV:  23    -0.360459379204E+03    0.17887E-04   -0.42301E-05 13910   0.662E-02    0.126E-02
DAV:  24    -0.360459386540E+03   -0.73364E-05   -0.64459E-05 16270   0.527E-02
   1 F= -.36045939E+03 E0= -.36045939E+03  d E =-.150014E-34  mag=     1.9999

S494, as DFT relaxed it:
P1; a 5.175, b 10.319, c 13.602, α 106.5, β 94.7, γ 95.1
V 0.258 0.249 0.293
V 0.831 0.417 0.499
V 0.470 0.015 0.973
V 0.445 0.524 0.022
Cr 0.020 0.733 0.188
Cr 0.900 0.800 0.812
Ge 0.961 0.241 0.766
Ge 0.271 0.999 0.523
F 0.464 0.952 0.078
F 0.140 0.491 0.954
F 0.604 0.453 0.919
F 0.207 0.103 0.999
F 0.703 0.148 0.031
F 0.415 0.383 0.067
F 0.724 0.266 0.521
F 0.216 0.165 0.564
F 0.559 0.981 0.474
F 0.501 0.377 0.405
F 0.902 0.534 0.433
F 0.268 0.937 0.627
F 0.866 0.235 0.881
F 0.184 0.394 0.263
F 0.289 0.236 0.775
F 0.985 0.292 0.386
F 0.893 0.386 0.740
F 0.035 0.137 0.203
F 0.798 0.106 0.671
F 0.517 0.223 0.223
F 0.764 0.573 0.113
F 0.475 0.028 0.849
F 0.733 0.893 0.934
F 0.288 0.612 0.146
F 0.502 0.688 0.012
F 0.224 0.849 0.903
F 0.519 0.684 0.368
F 0.443 0.694 0.466
F 0.127 0.445 0.571
F 0.029 0.908 0.432
F 0.320 0.135 0.362
F 0.673 0.518 0.590
F 0.864 0.668 0.862
F 0.026 0.752 0.069
F 0.062 0.722 0.712
F 0.773 0.830 0.221
F 0.960 0.961 0.802
F 0.003 0.656 0.282
F 0.605 0.764 0.738
F 0.257 0.862 0.249
V has 6 F at 1.69–1.99 Å; Cr has 6 F at 1.69–1.99 Å; Ge has 4 F at 1.69–1.70 Å.

The relaxation of S494 on the coarser k-mesh, printed by the script:
step   energy/eV  volume/Å³  force/(eV/Å)  pressure/GPa  cycles
   1  -360.06163    711.346        0.7686         1.105       5
   2  -360.08078    697.213        0.7922         1.372      16
   3  -360.16581    678.744         0.125         0.238      17
   4  -360.11954    689.081        0.3103        -0.532      15
   5  -360.17115    690.655        0.0826        -0.139      15
   6  -360.17088    687.577        0.0782        -0.057      13
   7  -360.17512    682.938        0.0447         0.018      15
   8  -360.17502    681.393        0.0376         0.122      12
   9  -360.17862    687.698         0.043         0.024      17
  10  -360.17315    693.358        0.0597        -0.157      17
  11  -360.17945    689.154        0.0302        -0.084      15

VASP's OSZICAR for S494, on the final 5×3×2 k-mesh:
       N       E                     dE             d eps       ncg     rms          rms(c)
DAV:   1     0.115537743789E+05    0.11554E+05   -0.16391E+05 20568   0.294E+03
DAV:   2     0.277049131275E+04   -0.87833E+04   -0.82556E+04 18584   0.147E+03
DAV:   3     0.125731679632E+03   -0.26448E+04   -0.24478E+04 28048   0.674E+02
DAV:   4    -0.513933180837E+03   -0.63966E+03   -0.59543E+03 30960   0.388E+02
DAV:   5    -0.601349904166E+03   -0.87417E+02   -0.84592E+02 31672   0.179E+02
DAV:   6    -0.613338164319E+03   -0.11988E+02   -0.11730E+02 31744   0.522E+01    0.894E+01
DAV:   7    -0.373682057548E+03    0.23966E+03   -0.16191E+02 29472   0.101E+02    0.525E+01
DAV:   8    -0.360349392870E+03    0.13333E+02   -0.71473E+01 30744   0.776E+01    0.429E+01
DAV:   9    -0.360369668616E+03   -0.20276E-01   -0.44846E+01 30008   0.546E+01    0.356E+01
DAV:  10    -0.363937033521E+03   -0.35674E+01   -0.75703E+00 31032   0.482E+01    0.302E+01
DAV:  11    -0.364826648314E+03   -0.88961E+00   -0.65824E+00 28720   0.467E+01    0.413E+01
DAV:  12    -0.360845074058E+03    0.39816E+01   -0.55945E+01 30304   0.251E+01    0.162E+01
DAV:  13    -0.359523442303E+03    0.13216E+01   -0.12296E+01 30152   0.171E+01    0.142E+01
DAV:  14    -0.359743492302E+03   -0.22005E+00   -0.34698E+00 31128   0.126E+01    0.127E+01
DAV:  15    -0.359443403241E+03    0.30009E+00   -0.10866E+00 29472   0.825E+00    0.770E+00
DAV:  16    -0.359595314231E+03   -0.15191E+00   -0.82347E-01 30088   0.589E+00    0.701E+00
DAV:  17    -0.359991881239E+03   -0.39657E+00   -0.23485E-01 29688   0.425E+00    0.405E+00
DAV:  18    -0.360129268432E+03   -0.13739E+00   -0.42248E-01 30424   0.679E+00    0.232E+00
DAV:  19    -0.360175817701E+03   -0.46549E-01   -0.12378E-01 30400   0.335E+00    0.879E-01
DAV:  20    -0.360178354804E+03   -0.25371E-02   -0.21066E-02 31160   0.120E+00    0.532E-01
DAV:  21    -0.360177807308E+03    0.54750E-03   -0.38988E-03 31072   0.717E-01    0.507E-01
DAV:  22    -0.360179975350E+03   -0.21680E-02   -0.30896E-03 29648   0.599E-01    0.169E-01
DAV:  23    -0.360180146724E+03   -0.17137E-03   -0.83549E-04 31344   0.246E-01    0.994E-02
DAV:  24    -0.360180225677E+03   -0.78953E-04   -0.20157E-04 24496   0.115E-01    0.651E-02
DAV:  25    -0.360180188596E+03    0.37081E-04   -0.47987E-05 16976   0.929E-02    0.452E-02
DAV:  26    -0.360180161816E+03    0.26780E-04   -0.75791E-05 19112   0.702E-02    0.459E-02
DAV:  27    -0.360180131635E+03    0.30182E-04   -0.55110E-05 15984   0.748E-02    0.250E-02
DAV:  28    -0.360180107807E+03    0.23828E-04   -0.31957E-05 12688   0.521E-02    0.203E-02
DAV:  29    -0.360180086603E+03    0.21203E-04   -0.29640E-05 12832   0.580E-02    0.142E-02
DAV:  30    -0.360180084295E+03    0.23083E-05   -0.76671E-05 17184   0.435E-02
   1 F= -.36018008E+03 E0= -.36018008E+03  d E =-.111790E-28  mag=     1.9988

S496, as DFT relaxed it:
P1; a 5.016, b 5.217, c 11.305, α 93.3, β 98.8, γ 90.1
V 0.490 0.419 0.842
V 0.782 0.571 0.242
Cr 0.743 0.893 0.647
Ge 0.171 0.102 0.436
F 0.905 0.089 0.538
F 0.012 0.795 0.373
F 0.682 0.840 0.172
F 0.606 0.361 0.140
F 0.803 0.614 0.571
F 0.381 0.621 0.948
F 0.287 0.386 0.511
F 0.446 0.142 0.909
F 0.089 0.544 0.192
F 0.566 0.591 0.345
F 0.030 0.911 0.749
F 0.830 0.455 0.899
F 0.560 0.719 0.752
F 0.194 0.404 0.743
F 0.139 0.043 0.102
F 0.975 0.961 0.994
F 0.628 0.210 0.713
F 0.913 0.267 0.334
F 0.387 0.081 0.330
F 0.391 0.911 0.545
V has 6 F at 1.69–2.04 Å; Cr has 6 F at 1.70–1.96 Å; Ge has 6 F at 1.72–1.89 Å.

The relaxation of S496 on the coarser k-mesh, printed by the script:
step   energy/eV  volume/Å³  force/(eV/Å)  pressure/GPa  cycles
   1   -179.6611    297.712        0.6555         1.264      26
   2  -179.66795    291.797        0.6724         1.625      13
   3  -179.70273    287.423        0.0851         0.395      13
   4  -179.69163     294.89        0.2303        -0.798      18
   5  -179.70072    296.158         0.078        -0.502      13
   6  -179.70852    292.401         0.046        -0.092      13
   7  -179.70962     291.84        0.0244         0.035      14

VASP's OSZICAR for S496, on the final 5×5×2 k-mesh:
       N       E                     dE             d eps       ncg     rms          rms(c)
DAV:   1     0.533786079971E+04    0.53379E+04   -0.90799E+04 17232   0.313E+03
DAV:   2     0.112927008580E+04   -0.42086E+04   -0.39513E+04 15926   0.155E+03
DAV:   3    -0.724254618109E+02   -0.12017E+04   -0.11205E+04 23736   0.661E+02
DAV:   4    -0.281810879120E+03   -0.20939E+03   -0.20170E+03 25642   0.325E+02
DAV:   5    -0.302259621598E+03   -0.20449E+02   -0.20155E+02 26128   0.108E+02
DAV:   6    -0.304794221796E+03   -0.25346E+01   -0.25122E+01 26160   0.389E+01    0.629E+01
DAV:   7    -0.187129056757E+03    0.11767E+03   -0.14525E+02 23832   0.974E+01    0.454E+01
DAV:   8    -0.184262991323E+03    0.28661E+01   -0.66274E+01 25152   0.680E+01    0.374E+01
DAV:   9    -0.178258001957E+03    0.60050E+01   -0.26603E+01 25248   0.519E+01    0.279E+01
DAV:  10    -0.179135165461E+03   -0.87716E+00   -0.29927E+00 26200   0.208E+01    0.229E+01
DAV:  11    -0.179992854437E+03   -0.85769E+00   -0.43616E+00 22976   0.362E+01    0.134E+01
DAV:  12    -0.179964182590E+03    0.28672E-01   -0.28153E+00 25856   0.338E+01    0.730E+00
DAV:  13    -0.179697094760E+03    0.26709E+00   -0.69983E-01 26016   0.149E+01    0.379E+00
DAV:  14    -0.179707909010E+03   -0.10814E-01   -0.21526E-01 25944   0.644E+00    0.178E+00
DAV:  15    -0.179707814623E+03    0.94387E-04   -0.57195E-02 26032   0.327E+00    0.962E-01
DAV:  16    -0.179707124490E+03    0.69013E-03   -0.30773E-02 24800   0.220E+00    0.465E-01
DAV:  17    -0.179708127736E+03   -0.10032E-02   -0.55328E-03 26192   0.921E-01    0.254E-01
DAV:  18    -0.179708376902E+03   -0.24917E-03   -0.14765E-03 26152   0.529E-01    0.138E-01
DAV:  19    -0.179708536077E+03   -0.15917E-03   -0.47195E-04 24952   0.328E-01    0.693E-02
DAV:  20    -0.179708558497E+03   -0.22420E-04   -0.21996E-04 25632   0.169E-01    0.420E-02
DAV:  21    -0.179708551892E+03    0.66047E-05   -0.54658E-05 14640   0.127E-01
   1 F= -.17970855E+03 E0= -.17970855E+03  d E =-.388403E-22  mag=     1.9999

S438, as DFT relaxed it:
P1; a 4.795, b 10.594, c 12.036, α 100.4, β 90.1, γ 91.9
V 0.584 0.472 0.516
V 0.028 0.664 0.203
V 0.968 0.837 0.798
V 0.413 0.029 0.486
Cr 0.007 0.167 0.202
Cr 0.988 0.334 0.799
Ge 0.490 0.004 0.002
Ge 0.505 0.497 0.000
F 0.678 0.058 0.139
F 0.318 0.442 0.863
F 0.804 0.395 0.944
F 0.192 0.106 0.058
F 0.634 0.131 0.948
F 0.361 0.371 0.054
F 0.710 0.334 0.543
F 0.286 0.167 0.459
F 0.744 0.065 0.544
F 0.253 0.435 0.457
F 0.692 0.474 0.379
F 0.306 0.027 0.623
F 0.125 0.226 0.869
F 0.870 0.274 0.132
F 0.165 0.289 0.676
F 0.830 0.212 0.325
F 0.890 0.476 0.767
F 0.107 0.025 0.235
F 0.695 0.247 0.751
F 0.300 0.255 0.251
F 0.705 0.549 0.134
F 0.291 0.952 0.867
F 0.789 0.903 0.945
F 0.207 0.599 0.056
F 0.646 0.624 0.945
F 0.350 0.877 0.056
F 0.595 0.800 0.524
F 0.404 0.701 0.478
F 0.845 0.588 0.559
F 0.153 0.913 0.443
F 0.583 0.969 0.361
F 0.413 0.532 0.640
F 0.118 0.731 0.871
F 0.877 0.770 0.131
F 0.152 0.793 0.678
F 0.844 0.707 0.323
F 0.861 0.978 0.763
F 0.137 0.523 0.238
F 0.671 0.750 0.758
F 0.324 0.752 0.243
V has 5 or 6 F at 1.69–2.02 Å, not counting any longer bonds; Cr has 6 F at 1.68–1.99 Å; Ge has 6 F at 1.72–1.87 Å.

The relaxation of S438 on the coarser k-mesh, printed by the script:
step   energy/eV  volume/Å³  force/(eV/Å)  pressure/GPa  cycles
   1  -360.80067    629.912        0.6401          1.11      37
   2  -360.83514    617.397        0.6512         1.317      14
   3  -360.90531    602.778        0.2917         0.784      13
   4  -360.85377    597.807        0.2591        -0.468      19
   5  -360.91951    606.432        0.2975        -0.435      19
   6  -360.90607    605.602        0.2003        -0.591      14
   7  -360.92597    601.065        0.1499         0.242      13
   8  -360.92274    602.309        0.1569         0.137      14
   9  -360.92721    607.774        0.0716        -0.334      14
  10  -360.92991    605.849        0.1068        -0.142      13
  11  -360.93402    601.152        0.0555         0.198      13
  12  -360.93454    604.025        0.0577        -0.016      16
  13  -360.93465    606.574        0.0736        -0.287      17
  14  -360.93555    602.762        0.0657        -0.019      14
  15  -360.93578    603.471        0.0168        -0.233      13
  16  -360.93562    601.565        0.0542        -0.106      14
  17   -360.9365    601.129        0.0229        -0.033      14

VASP's OSZICAR for S438, on the final 5×3×2 k-mesh:
       N       E                     dE             d eps       ncg     rms          rms(c)
DAV:   1     0.121717685912E+05    0.12172E+05   -0.16373E+05 20456   0.313E+03
DAV:   2     0.307156961185E+04   -0.91002E+04   -0.85166E+04 17360   0.154E+03
DAV:   3     0.177283829837E+03   -0.28943E+04   -0.26666E+04 27336   0.701E+02
DAV:   4    -0.511234758831E+03   -0.68852E+03   -0.63776E+03 30960   0.410E+02
DAV:   5    -0.603107065565E+03   -0.91872E+02   -0.89300E+02 31720   0.191E+02
DAV:   6    -0.614897982713E+03   -0.11791E+02   -0.11613E+02 31728   0.547E+01    0.906E+01
DAV:   7    -0.374514936303E+03    0.24038E+03   -0.15847E+02 29664   0.102E+02    0.525E+01
DAV:   8    -0.362218814258E+03    0.12296E+02   -0.69249E+01 30872   0.789E+01    0.455E+01
DAV:   9    -0.361232574814E+03    0.98624E+00   -0.42221E+01 30568   0.554E+01    0.364E+01
DAV:  10    -0.363967518946E+03   -0.27349E+01   -0.56463E+00 31024   0.421E+01    0.308E+01
DAV:  11    -0.364962269911E+03   -0.99475E+00   -0.55498E+00 27424   0.451E+01    0.405E+01
DAV:  12    -0.361369742831E+03    0.35925E+01   -0.43693E+01 31216   0.224E+01    0.148E+01
DAV:  13    -0.360395880394E+03    0.97386E+00   -0.14104E+00 30080   0.111E+01    0.768E+00
DAV:  14    -0.360928309789E+03   -0.53243E+00   -0.10034E+00 30592   0.116E+01    0.366E+00
DAV:  15    -0.360972388093E+03   -0.44078E-01   -0.27250E-01 31072   0.287E+00    0.249E+00
DAV:  16    -0.360966344923E+03    0.60432E-02   -0.21972E-02 31024   0.152E+00    0.195E+00
DAV:  17    -0.360963834180E+03    0.25107E-02   -0.49729E-02 30192   0.239E+00    0.958E-01
DAV:  18    -0.360952876563E+03    0.10958E-01   -0.33643E-02 31392   0.156E+00    0.614E-01
DAV:  19    -0.360950900123E+03    0.19764E-02   -0.78375E-03 31208   0.814E-01    0.318E-01
DAV:  20    -0.360947778804E+03    0.31213E-02   -0.18891E-03 31280   0.400E-01    0.264E-01
DAV:  21    -0.360944500231E+03    0.32786E-02   -0.12607E-03 29968   0.480E-01    0.193E-01
DAV:  22    -0.360941791521E+03    0.27087E-02   -0.17470E-03 29896   0.452E-01    0.167E-01
DAV:  23    -0.360940151846E+03    0.16397E-02   -0.11910E-03 30136   0.380E-01    0.125E-01
DAV:  24    -0.360939361058E+03    0.79079E-03   -0.88147E-04 29128   0.278E-01    0.105E-01
DAV:  25    -0.360939174251E+03    0.18681E-03   -0.65772E-04 28648   0.174E-01    0.799E-02
DAV:  26    -0.360939035250E+03    0.13900E-03   -0.10687E-04 17688   0.103E-01    0.666E-02
DAV:  27    -0.360938943097E+03    0.92153E-04   -0.95610E-05 19856   0.844E-02    0.514E-02
DAV:  28    -0.360938868960E+03    0.74138E-04   -0.90149E-05 16952   0.835E-02    0.380E-02
DAV:  29    -0.360938833433E+03    0.35526E-04   -0.89549E-05 17616   0.588E-02    0.304E-02
DAV:  30    -0.360938820053E+03    0.13381E-04   -0.28055E-05 12960   0.432E-02
   1 F= -.36093882E+03 E0= -.36093882E+03  d E =-.764934E-46  mag=     2.0002

S335, as DFT relaxed it:
P1; a 5.389, b 9.272, c 13.928, α 77.6, β 82.6, γ 75.3
V 0.476 0.641 0.460
V 0.648 0.072 0.887
V 0.424 0.301 0.252
V 0.848 0.866 0.549
Cr 0.100 0.294 0.740
Cr 0.971 0.340 0.066
Ge 0.049 0.851 0.206
Ge 0.450 0.673 0.855
F 0.572 0.154 0.990
F 0.185 0.413 0.982
F 0.726 0.418 0.990
F 0.913 0.941 0.928
F 0.439 0.954 0.920
F 0.897 0.480 0.134
F 0.654 0.800 0.460
F 0.914 0.674 0.603
F 0.568 0.912 0.620
F 0.152 0.802 0.462
F 0.291 0.518 0.458
F 0.036 0.921 0.617
F 0.326 0.665 0.974
F 0.020 0.687 0.284
F 0.245 0.809 0.782
F 0.320 0.822 0.130
F 0.484 0.510 0.813
F 0.789 0.912 0.139
F 0.743 0.716 0.842
F 0.479 0.718 0.334
F 0.386 0.476 0.172
F 0.704 0.052 0.764
F 0.354 0.233 0.838
F 0.137 0.343 0.318
F 0.050 0.164 0.037
F 0.852 0.223 0.845
F 0.268 0.113 0.471
F 0.090 0.212 0.523
F 0.437 0.634 0.586
F 0.797 0.029 0.460
F 0.056 0.985 0.272
F 0.763 0.514 0.457
F 0.014 0.451 0.790
F 0.242 0.250 0.154
F 0.864 0.346 0.660
F 0.734 0.249 0.163
F 0.188 0.108 0.732
F 0.605 0.340 0.330
F 0.325 0.350 0.653
F 0.494 0.106 0.291
V has 6 F at 1.69–2.00 Å; Cr has 6 F at 1.69–1.97 Å; Ge has 4 F at 1.69–1.70 Å.

The relaxation of S335 on the coarser k-mesh, printed by the script:
step   energy/eV  volume/Å³  force/(eV/Å)  pressure/GPa  cycles
   1  -360.33218    685.921         0.795         1.113       5
   2  -360.35456    672.291        0.8132          1.46      16
   3  -360.43831    660.356           0.5         0.186      16
   4  -360.45139    657.648        0.1852        -0.213      15
   5  -360.45413    656.937        0.1288        -0.067      15
   6   -360.4593    656.426        0.0899         0.185      15
   7  -360.46186    657.112        0.0657         0.056      16
   8  -360.46362    657.662        0.0759        -0.138      15
   9  -360.46574    655.509        0.0635        -0.054      15
  10  -360.46836    654.445        0.0481         0.031      13
  11  -360.46998     655.04        0.0445         0.032      15
  12  -360.47004    656.119        0.1676        -0.014      13
  13  -360.47204    657.695        0.0504         0.076      13
  14  -360.46218    666.169        0.2537        -0.197      32
  15  -360.47346    657.695         0.052        -0.071      21
  16  -360.46562    644.626        0.0715         0.271      17
  17  -360.47388    655.513        0.0268         0.057      33

VASP's OSZICAR for S335, on the final 5×3×2 k-mesh:
       N       E                     dE             d eps       ncg     rms          rms(c)
DAV:   1     0.113107012284E+05    0.11311E+05   -0.16883E+05 20960   0.299E+03
DAV:   2     0.271617743953E+04   -0.85945E+04   -0.80469E+04 18010   0.154E+03
DAV:   3     0.719892242273E+02   -0.26442E+04   -0.24517E+04 28240   0.666E+02
DAV:   4    -0.531078277884E+03   -0.60307E+03   -0.57235E+03 31360   0.380E+02
DAV:   5    -0.604373268606E+03   -0.73295E+02   -0.71254E+02 32000   0.154E+02
DAV:   6    -0.614264036271E+03   -0.98908E+01   -0.97293E+01 31990   0.463E+01    0.899E+01
DAV:   7    -0.374038476964E+03    0.24023E+03   -0.16282E+02 29190   0.101E+02    0.536E+01
DAV:   8    -0.359413532556E+03    0.14625E+02   -0.71099E+01 30990   0.661E+01    0.429E+01
DAV:   9    -0.360903500741E+03   -0.14900E+01   -0.36091E+01 31260   0.380E+01    0.382E+01
DAV:  10    -0.359964682076E+03    0.93882E+00   -0.10862E+01 30710   0.228E+01    0.302E+01
DAV:  11    -0.360333641649E+03   -0.36896E+00   -0.26833E+00 28740   0.190E+01    0.140E+01
DAV:  12    -0.360685775532E+03   -0.35213E+00   -0.17907E+00 31380   0.138E+01    0.535E+00
DAV:  13    -0.360571722056E+03    0.11405E+00   -0.10268E+00 31010   0.174E+01    0.411E+00
DAV:  14    -0.360480866971E+03    0.90855E-01   -0.25708E-01 31720   0.629E+00    0.123E+00
DAV:  15    -0.360475467444E+03    0.53995E-02   -0.37150E-02 31340   0.165E+00    0.101E+00
DAV:  16    -0.360476836993E+03   -0.13695E-02   -0.18631E-02 30770   0.159E+00    0.460E-01
DAV:  17    -0.360476080773E+03    0.75622E-03   -0.88728E-03 31790   0.899E-01    0.336E-01
DAV:  18    -0.360476165052E+03   -0.84279E-04   -0.27378E-03 31660   0.439E-01    0.136E-01
DAV:  19    -0.360475922305E+03    0.24275E-03   -0.70419E-04 28130   0.235E-01    0.121E-01
DAV:  20    -0.360475698800E+03    0.22351E-03   -0.28968E-04 24680   0.196E-01    0.659E-02
DAV:  21    -0.360475580940E+03    0.11786E-03   -0.30176E-04 26840   0.145E-01    0.400E-02
DAV:  22    -0.360475464105E+03    0.11684E-03   -0.29425E-05 14530   0.110E-01    0.256E-02
DAV:  23    -0.360475360280E+03    0.10383E-03   -0.67065E-05 15840   0.130E-01    0.221E-02
DAV:  24    -0.360475352560E+03    0.77194E-05   -0.22855E-04 22190   0.115E-01    0.149E-02
DAV:  25    -0.360475357200E+03   -0.46398E-05   -0.11448E-04 20310   0.654E-02
   1 F= -.36047536E+03 E0= -.36047536E+03  d E =-.341720E-13  mag=     1.9997

S374, as DFT relaxed it:
P1; a 5.156, b 9.877, c 13.592, α 104.5, β 97.0, γ 98.1
V 0.184 0.237 0.268
V 0.791 0.439 0.448
V 0.817 0.775 0.820
V 0.293 0.096 0.604
Cr 0.902 0.300 0.773
Cr 0.430 0.010 0.978
Ge 0.179 0.784 0.274
Ge 0.620 0.494 0.062
F 0.444 0.924 0.072
F 0.143 0.443 0.835
F 0.651 0.390 0.806
F 0.178 0.095 0.016
F 0.669 0.154 0.042
F 0.402 0.348 0.989
F 0.712 0.262 0.445
F 0.377 0.271 0.601
F 0.439 0.026 0.502
F 0.457 0.401 0.355
F 0.847 0.589 0.406
F 0.248 0.943 0.646
F 0.903 0.218 0.868
F 0.173 0.334 0.178
F 0.165 0.184 0.732
F 0.939 0.353 0.321
F 0.904 0.331 0.656
F 0.947 0.096 0.200
F 0.633 0.135 0.696
F 0.450 0.164 0.231
F 0.912 0.489 0.017
F 0.417 0.042 0.861
F 0.706 0.905 0.935
F 0.684 0.491 0.187
F 0.475 0.637 0.058
F 0.169 0.841 0.903
F 0.678 0.808 0.566
F 0.449 0.736 0.495
F 0.103 0.465 0.515
F 0.978 0.070 0.540
F 0.185 0.187 0.381
F 0.642 0.507 0.550
F 0.784 0.663 0.899
F 0.978 0.755 0.159
F 0.950 0.665 0.729
F 0.005 0.847 0.368
F 0.887 0.926 0.779
F 0.275 0.630 0.284
F 0.498 0.728 0.757
F 0.451 0.907 0.280
V has 6 F at 1.69–2.01 Å; Cr has 6 F at 1.69–1.96 Å; Ge has 4 F at 1.69–1.70 Å.

The relaxation of S374 on the coarser k-mesh, printed by the script:
step   energy/eV  volume/Å³  force/(eV/Å)  pressure/GPa  cycles
   1  -360.26038    685.911        0.7836         1.164       5
   2  -360.28208    672.283        0.8062         1.403      13
   3  -360.37287     654.23        0.2568          0.68      16
   4  -360.33301    662.554        0.3052        -0.826      14
   5  -360.38501    659.915        0.0847        -0.181      15
   6  -360.37516    658.415        0.4974        -0.271      14
   7  -360.38779    655.182        0.2239         0.075      14
   8  -360.39163    655.906        0.1262         0.082      12
   9  -360.38935    658.972        0.1503        -0.125      17
  10  -360.39297    656.977        0.0888        -0.074      15
  11  -360.39361    654.763        0.0675        -0.045      15
  12  -360.39529    654.468        0.0262        -0.003      16

VASP's OSZICAR for S374, on the final 5×3×2 k-mesh:
       N       E                     dE             d eps       ncg     rms          rms(c)
DAV:   1     0.113679182658E+05    0.11368E+05   -0.16850E+05 20730   0.300E+03
DAV:   2     0.272562140343E+04   -0.86423E+04   -0.80890E+04 18040   0.154E+03
DAV:   3     0.757251504678E+02   -0.26499E+04   -0.24553E+04 28130   0.669E+02
DAV:   4    -0.530454605686E+03   -0.60618E+03   -0.57496E+03 31390   0.381E+02
DAV:   5    -0.604441192318E+03   -0.73987E+02   -0.72076E+02 31980   0.156E+02
DAV:   6    -0.614373567779E+03   -0.99324E+01   -0.97290E+01 32000   0.468E+01    0.899E+01
DAV:   7    -0.373901679276E+03    0.24047E+03   -0.16084E+02 29050   0.101E+02    0.527E+01
DAV:   8    -0.359449153307E+03    0.14453E+02   -0.61562E+01 31310   0.731E+01    0.392E+01
DAV:   9    -0.359959281339E+03   -0.51013E+00   -0.11193E+01 30680   0.310E+01    0.334E+01
DAV:  10    -0.361939010354E+03   -0.19797E+01   -0.48794E+00 31520   0.287E+01    0.195E+01
DAV:  11    -0.360910699866E+03    0.10283E+01   -0.52118E+00 29140   0.407E+01    0.798E+00
DAV:  12    -0.360431064991E+03    0.47963E+00   -0.82873E-01 31290   0.116E+01    0.251E+00
DAV:  13    -0.360389824496E+03    0.41240E-01   -0.20729E-01 30800   0.513E+00    0.179E+00
DAV:  14    -0.360396065835E+03   -0.62413E-02   -0.57075E-02 31310   0.151E+00    0.991E-01
DAV:  15    -0.360399969684E+03   -0.39038E-02   -0.90973E-03 29550   0.151E+00    0.762E-01
DAV:  16    -0.360396340456E+03    0.36292E-02   -0.11714E-02 30400   0.136E+00    0.229E-01
DAV:  17    -0.360396154284E+03    0.18617E-03   -0.35044E-03 31450   0.633E-01    0.150E-01
DAV:  18    -0.360396027316E+03    0.12697E-03   -0.12260E-03 31600   0.287E-01    0.111E-01
DAV:  19    -0.360395985807E+03    0.41509E-04   -0.27604E-04 27330   0.150E-01    0.664E-02
DAV:  20    -0.360395868317E+03    0.11749E-03   -0.91495E-05 18290   0.151E-01    0.379E-02
DAV:  21    -0.360395786812E+03    0.81505E-04   -0.21066E-04 23630   0.113E-01    0.270E-02
DAV:  22    -0.360395734596E+03    0.52216E-04   -0.84256E-05 16930   0.108E-01    0.179E-02
DAV:  23    -0.360395723435E+03    0.11161E-04   -0.12356E-04 21000   0.676E-02
   1 F= -.36039572E+03 E0= -.36039572E+03  d E =-.835586E-12  mag=     2.0012

CrF6, as DFT relaxed it:
R-3; a 4.736, b 4.736, c 12.990, α 90.0, β 90.0, γ 120.0
Cr 3a 0.000 0.000 0.000
F 18f 0.295 0.300 0.077
Cr has 6 F at 1.73 Å.

The relaxation of CrF6 on the coarser k-mesh, printed by the script:
step  energy/eV  volume/Å³  force/(eV/Å)  pressure/GPa  cycles
   1   -48.5206     87.355        0.2849        -2.318      11
   2  -48.52544     85.619        0.2745        -2.005      12
   3  -48.53373     83.694        0.0095         0.095      10
   4  -48.53397     84.104        0.0091         0.015      10

VASP's OSZICAR for CrF6, on the final 6×7×5 k-mesh:
       N       E                     dE             d eps       ncg     rms          rms(c)
DAV:   1    -0.488616415260E+02   -0.48862E+02   -0.10856E+00 12806   0.304E+01    0.503E+00
DAV:   2    -0.499940478680E+02   -0.11324E+01   -0.24695E+00 12064   0.583E+01    0.129E+01
DAV:   3    -0.485416451148E+02    0.14524E+01   -0.12833E+00 12448   0.483E+01    0.929E-01
DAV:   4    -0.485369855880E+02    0.46595E-02   -0.67674E-02 13136   0.288E+00    0.492E-01
DAV:   5    -0.485358135477E+02    0.11720E-02   -0.55488E-03 15632   0.231E+00    0.142E-01
DAV:   6    -0.485360436770E+02   -0.23013E-03   -0.53659E-04 13660   0.260E-01    0.902E-02
DAV:   7    -0.485359536446E+02    0.90032E-04   -0.71531E-05 15514   0.354E-01    0.192E-02
DAV:   8    -0.485359541936E+02   -0.54900E-06   -0.11444E-05 13108   0.791E-02
   1 F= -.48535954E+02 E0= -.48535954E+02  d E =-.725955E-11

VF5, as DFT relaxed it:
Pnma; a 5.127, b 8.289, c 7.687, α 90.0, β 90.0, γ 90.0
V 4c 0.235 0.750 0.435
F 4c 0.966 0.250 0.031
F 4c 0.058 0.750 0.621
F 4c 0.072 0.250 0.706
F 8d 0.233 0.956 0.397
V has 6 F at 1.69–2.03 Å.

The relaxation of VF5 on the coarser k-mesh, printed by the script:
step   energy/eV  volume/Å³  force/(eV/Å)  pressure/GPa  cycles
   1  -189.90253    338.261        0.4959        -2.547       9
   2  -189.91738    331.537        0.4845        -2.348      12
   3  -189.95074    323.057        0.2544        -0.778      12
   4  -189.94537    329.559        0.2862         1.082      12
   5  -189.97027    326.679        0.0202         0.019      12

VASP's OSZICAR for VF5, on the final 5×3×3 k-mesh:
       N       E                     dE             d eps       ncg     rms          rms(c)
DAV:   1    -0.189968484903E+03   -0.18997E+03   -0.36247E+00  4502   0.207E+01    0.185E+00
DAV:   2    -0.189976161590E+03   -0.76767E-02   -0.76137E-01  5640   0.129E+01    0.103E+00
DAV:   3    -0.189979436887E+03   -0.32753E-02   -0.89813E-02  5832   0.415E+00    0.781E-01
DAV:   4    -0.189974352387E+03    0.50845E-02   -0.84212E-03  5888   0.172E+00    0.405E-01
DAV:   5    -0.189974385754E+03   -0.33368E-04   -0.12976E-02  5904   0.991E-01    0.195E-01
DAV:   6    -0.189974004469E+03    0.38129E-03   -0.70519E-04  5304   0.450E-01    0.111E-01
DAV:   7    -0.189973965627E+03    0.38842E-04   -0.78035E-04  5168   0.210E-01    0.353E-02
DAV:   8    -0.189974038643E+03   -0.73015E-04   -0.21153E-04  5256   0.161E-01    0.195E-02
DAV:   9    -0.189974033716E+03    0.49267E-05   -0.28960E-05  2656   0.101E-01
   1 F= -.18997403E+03 E0= -.18997403E+03  d E =-.196440E-11

Cr2F7, as DFT relaxed it:
P21; a 7.197, b 4.831, c 12.547, α 90.0, β 97.7, γ 90.0
Cr 2a 0.973 0.243 0.893
Cr 2a 0.919 0.736 0.675
Cr 2a 0.581 0.234 0.324
Cr 2a 0.527 0.743 0.107
F 2a 0.989 0.064 0.189
F 2a 0.961 0.433 0.613
F 2a 0.832 0.366 0.329
F 2a 0.779 0.616 0.119
F 2a 0.837 0.932 0.567
F 2a 0.933 0.926 0.977
F 2a 0.882 0.040 0.768
F 2a 0.603 0.070 0.185
F 2a 0.652 0.920 0.376
F 2a 0.726 0.369 0.906
F 2a 0.674 0.611 0.693
F 2a 0.558 0.411 0.439
F 2a 0.498 0.541 0.234
F 2a 0.444 0.425 0.024
Cr has 6 F at 1.70–1.95 Å.

The relaxation of Cr2F7 on the coarser k-mesh, printed by the script:
step   energy/eV  volume/Å³  force/(eV/Å)  pressure/GPa  cycles
   1  -314.53559    480.043        0.5108         -2.46      20
   2  -314.66177    470.504        0.5209        -2.422      12
   3  -314.80569      457.6         0.478        -1.905      12
   4  -314.90933     444.78        0.3741        -1.154      12
   5  -314.95464    434.413        0.2407         -0.39      15
   6  -314.95748     429.26        0.1307         0.399      13
   7  -314.95603    432.198        0.1925         0.069      15
   8  -314.96772    435.257        0.0529        -0.169      14
   9  -314.96936    432.302        0.0287         0.167      11

VASP's OSZICAR for Cr2F7, on the final 5×3×2 k-mesh:
       N       E                     dE             d eps       ncg     rms          rms(c)
DAV:   1     0.979498754153E+04    0.97950E+04   -0.14451E+05 10584   0.234E+03
DAV:   2     0.193679501335E+04   -0.78582E+04   -0.75114E+04 12554   0.123E+03
DAV:   3    -0.651783257490E+01   -0.19433E+04   -0.17848E+04 17576   0.732E+02
DAV:   4    -0.433706184589E+03   -0.42719E+03   -0.39379E+03 18712   0.433E+02
DAV:   5    -0.493531993681E+03   -0.59826E+02   -0.57579E+02 18120   0.198E+02
DAV:   6    -0.500876329167E+03   -0.73443E+01   -0.71028E+01 19040   0.544E+01    0.593E+01
DAV:   7    -0.327748095503E+03    0.17313E+03   -0.93953E+01 16984   0.105E+02    0.353E+01
DAV:   8    -0.314939249720E+03    0.12809E+02   -0.96782E+01 18208   0.100E+02    0.276E+01
DAV:   9    -0.314603747278E+03    0.33550E+00   -0.10104E+01 17776   0.499E+01    0.241E+01
DAV:  10    -0.314835632291E+03   -0.23189E+00   -0.10400E+00 18960   0.154E+01    0.212E+01
DAV:  11    -0.315158852823E+03   -0.32322E+00   -0.28928E+00 17328   0.169E+01    0.565E+00
DAV:  12    -0.314947329186E+03    0.21152E+00   -0.98244E-01 17288   0.229E+01    0.157E+00
DAV:  13    -0.314976431745E+03   -0.29103E-01   -0.22954E-01 19032   0.367E+00    0.116E+00
DAV:  14    -0.314970359476E+03    0.60723E-02   -0.56737E-02 17728   0.396E+00    0.549E-01
DAV:  15    -0.314971093783E+03   -0.73431E-03   -0.87319E-03 18872   0.110E+00    0.277E-01
DAV:  16    -0.314970596541E+03    0.49724E-03   -0.12884E-03 17368   0.721E-01    0.139E-01
DAV:  17    -0.314970583370E+03    0.13172E-04   -0.10799E-03 17816   0.372E-01    0.581E-02
DAV:  18    -0.314970621746E+03   -0.38376E-04   -0.13991E-04 13544   0.199E-01    0.359E-02
DAV:  19    -0.314970644765E+03   -0.23019E-04   -0.15158E-04 12200   0.897E-02    0.310E-02
DAV:  20    -0.314970643893E+03    0.87277E-06   -0.18982E-05  6976   0.721E-02
   1 F= -.31497064E+03 E0= -.31497064E+03  d E =-.615560E-41  mag=    20.0001

